# Phonons of CsHgBr3 in DFT: Cs8Sr2Mn2HgPb3Br24

Calculated with VASP (r²SCAN+rVV10) and phonopy.

## The displacements

| Run | Atom | Displacement (Å) | Energy above the undisplaced cell (meV) | Restoring force over displacement (eV/Å²) | Electronic steps |
| --- | --- | --- | --- | --- | --- |
| 1 | Br 1 | 0.0000 −0.0200 0.0000 | −0.21 | 0.930 | 10 |
| 2 | Br 1 | −0.0190 0.0063 −0.0002 | 1.63 | 6.441 | 10 |
| 3 | Br 1 | −0.0057 0.0062 −0.0182 | −0.16 | 1.191 | 10 |
| 4 | Br 5 | 0.0000 −0.0200 0.0000 | 1.60 | 4.680 | 10 |
| 5 | Br 5 | −0.0190 0.0063 −0.0002 | 0.57 | 2.755 | 10 |
| 6 | Br 5 | −0.0057 0.0062 −0.0182 | 1.06 | 6.078 | 10 |
| 7 | Br 9 | 0.0000 −0.0200 0.0000 | 0.18 | 3.449 | 10 |
| 8 | Br 9 | −0.0190 0.0063 −0.0002 | 0.49 | 2.021 | 10 |
| 9 | Br 9 | −0.0057 0.0062 −0.0182 | 1.61 | 6.612 | 10 |
| 10 | Br 13 | 0.0000 −0.0200 0.0000 | 0.11 | 0.541 | 10 |
| 11 | Br 13 | −0.0190 0.0063 −0.0002 | 0.89 | 4.438 | 10 |
| 12 | Br 13 | −0.0057 0.0062 −0.0182 | 0.15 | 0.766 | 10 |
| 13 | Br 15 | 0.0000 −0.0200 0.0000 | 0.44 | 2.951 | 10 |
| 14 | Br 15 | −0.0190 0.0063 −0.0002 | 0.63 | 1.613 | 10 |
| 15 | Br 15 | −0.0057 0.0062 −0.0182 | 0.76 | 4.332 | 10 |
| 16 | Cs 19 | 0.0000 −0.0200 0.0000 | 0.12 | 0.584 | 10 |
| 17 | Cs 19 | −0.0190 0.0063 −0.0002 | 0.10 | 0.491 | 10 |
| 18 | Cs 19 | −0.0057 0.0062 −0.0182 | 0.30 | 1.466 | 10 |
| 19 | Cs 21 | 0.0000 −0.0200 0.0000 | 0.18 | 0.862 | 10 |
| 20 | Cs 21 | −0.0190 0.0063 −0.0002 | 0.18 | 0.853 | 10 |
| 21 | Cs 21 | −0.0057 0.0062 −0.0182 | 0.14 | 0.719 | 10 |
| 22 | Hg 25 | −0.0190 0.0063 −0.0002 | 2.36 | 12.352 | 10 |
| 23 | Hg 25 | −0.0057 0.0062 −0.0182 | 0.43 | 2.700 | 10 |
| 24 | Hg 27 | 0.0000 −0.0200 0.0000 | 1.78 | 7.546 | 10 |
| 25 | Hg 27 | −0.0190 0.0063 −0.0002 | 0.90 | 4.881 | 10 |
| 26 | Hg 27 | −0.0057 0.0062 −0.0182 | 2.52 | 11.331 | 10 |
| 27 | Br 1 | 0.0000 0.0200 0.0000 | 0.57 | 0.903 | 10 |
| 28 | Br 1 | 0.0190 −0.0063 0.0002 | 1.02 | 6.812 | 10 |
| 29 | Br 1 | 0.0057 −0.0062 0.0182 | 0.63 | 1.149 | 10 |
| 30 | Br 5 | 0.0000 0.0200 0.0000 | 0.31 | 4.894 | 10 |
| 31 | Br 5 | 0.0190 −0.0063 0.0002 | 0.53 | 2.719 | 10 |
| 32 | Br 5 | 0.0057 −0.0062 0.0182 | 1.29 | 5.721 | 10 |
| 33 | Br 9 | 0.0000 0.0200 0.0000 | 1.19 | 3.394 | 10 |
| 34 | Br 9 | 0.0190 −0.0063 0.0002 | 0.31 | 2.014 | 10 |
| 35 | Br 9 | 0.0057 −0.0062 0.0182 | 1.13 | 7.082 | 10 |
| 36 | Br 15 | 0.0000 0.0200 0.0000 | 0.75 | 2.977 | 10 |
| 37 | Br 15 | 0.0190 −0.0063 0.0002 | 0.02 | 1.629 | 10 |
| 38 | Br 15 | 0.0057 −0.0062 0.0182 | 0.98 | 4.377 | 10 |
| 39 | Cs 21 | 0.0000 0.0200 0.0000 | 0.17 | 0.842 | 10 |
| 40 | Cs 21 | 0.0190 −0.0063 0.0002 | 0.16 | 0.850 | 10 |
| 41 | Cs 21 | 0.0057 −0.0062 0.0182 | 0.15 | 0.710 | 10 |
| 42 | Hg 25 | 0.0190 −0.0063 0.0002 | 2.62 | 12.507 | 10 |
| 43 | Hg 25 | 0.0057 −0.0062 0.0182 | 0.64 | 2.624 | 10 |
| 44 | Hg 27 | 0.0000 0.0200 0.0000 | 1.20 | 7.403 | 10 |
| 45 | Hg 27 | 0.0190 −0.0063 0.0002 | 1.05 | 4.869 | 10 |
| 46 | Hg 27 | 0.0057 −0.0062 0.0182 | 1.97 | 11.139 | 10 |
| 47 | Br 13 | 0.0000 0.0200 0.0000 | 0.11 | 0.541 | 10 |
| 48 | Br 13 | 0.0190 −0.0063 0.0002 | 0.89 | 4.438 | 10 |
| 49 | Br 13 | 0.0057 −0.0062 0.0182 | 0.15 | 0.766 | 10 |
| 50 | Cs 19 | 0.0000 0.0200 0.0000 | 0.12 | 0.583 | 10 |
| 51 | Cs 19 | 0.0190 −0.0063 0.0002 | 0.10 | 0.491 | 10 |
| 52 | Cs 19 | 0.0057 −0.0062 0.0182 | 0.30 | 1.465 | 10 |

## The run that the report quotes

```
DAV:   4    -0.720409755706E+03   -0.36842E-03   -0.10273E-02  4224   0.275E-01    0.452E-01
DAV:   5    -0.720410073538E+03   -0.31783E-03   -0.88996E-04  4448   0.130E-01    0.616E-02
DAV:   6    -0.720410087337E+03   -0.13799E-04   -0.89766E-05  4176   0.305E-02    0.354E-02
DAV:   7    -0.720410103030E+03   -0.15693E-04   -0.30988E-05  3728   0.161E-02    0.196E-02
DAV:   8    -0.720410105852E+03   -0.28219E-05   -0.52996E-06  3040   0.814E-03    0.726E-03
DAV:   9    -0.720410107561E+03   -0.17093E-05   -0.12707E-06  2056   0.579E-03    0.481E-03
DAV:  10    -0.720410107608E+03   -0.46792E-07   -0.31099E-07  1920   0.301E-03
   1 F= -.72041011E+03 E0= -.72041011E+03  d E =-.380061E-37
```

```
  FREE ENERGIE OF THE ION-ELECTRON SYSTEM (eV)
  ---------------------------------------------------
  free  energy   TOTEN  =      -720.41010761 eV

  energy  without entropy=     -720.41010761  energy(sigma->0) =     -720.41010761
 POSITION                                       TOTAL-FORCE (eV/Angst)
 -----------------------------------------------------------------------------------
     -8.14301     -2.29631     -8.23522         0.130327     -0.002728     -0.055806
     -3.21333     -2.29631     -9.22291         0.121284     -0.038100      0.006015
     -7.30693      2.29631     -3.48526        -0.010677      0.019745      0.032420
    -12.23662      2.29631     -2.49756         0.010918      0.019597     -0.032078
    -10.14725      4.01633     -5.38250         0.010699      0.031684      0.001710
     -9.39630     -3.88739     -0.60032        -0.013677      0.034309      0.002481
     -5.30269     -4.01633     -6.33797        -0.013637     -0.032611      0.000891
     -6.05365      3.88739    -11.12016         0.011802     -0.030651     -0.000098
    -11.43048     -0.40236     -8.78768        -0.007056     -0.023611      0.005688
    -11.74443      3.54950     -8.79304        -0.000365     -0.027935     -0.008864
     -4.01946      0.40236     -2.93280         0.004232      0.025058     -0.006329
     -3.70551     -3.54950     -2.92744        -0.004268      0.025175      0.005079
     -1.81568      1.97593     -5.79895        -0.000853      0.000266     -0.000469
     -5.90929     -1.97593     -0.06129        -0.001746      0.000245     -0.000192
     -6.03020     -0.06170    -10.79399         0.013398     -0.011886     -0.007135
     -5.32614     -0.06171     -6.66414        -0.014678     -0.008814      0.011340
     -9.41974      0.06170     -0.92649        -0.014423      0.006716      0.014416
    -10.12381      0.06171     -5.05633         0.013042      0.008824     -0.011289
     -1.81568     -1.97593     -5.79895         0.002083      0.000406      0.003869
     -5.90929      1.97593     -0.06129         0.002726      0.000140      0.003071
    -12.41085     -1.80002     -2.24167        -0.000248      0.000931     -0.001604
     -7.13270     -1.80002     -3.74115        -0.001191      0.000587     -0.000947
     -3.03909      1.80002     -9.47881        -0.001143     -0.001443     -0.000300
     -8.31725      1.80002     -7.97932         0.001982     -0.001258     -0.001431
     -5.65920     -1.99429     -8.72887        -0.259626      0.032494      0.043589
     -9.77177      1.98795     -2.99141        -0.000514     -0.018663     -0.003275
    -10.95822     -1.95541     -6.82328         0.008264      0.013106      0.017845
    -12.21669      1.99645    -10.75743         0.009769      0.014011     -0.022171
     -4.49172      1.95541     -4.89719         0.001154     -0.017568     -0.018864
     -3.23325     -1.99645     -0.96305         0.002421     -0.018025      0.022437
 -----------------------------------------------------------------------------------
    total drift:                               -0.000597     -0.000370     -0.000241
```

## Frequencies at the wave vectors that the supercell holds, in THz

Further known sources of error: the phonons' missing dipole–dipole term.
